# The linear electro-optic effect: TaBi6SbF40, polymorph F1

The nominal charges in TaBi6SbF40 are Ta +5, Bi +5, Sb +5 and F -1.

## Ordering F1-3 (Cm)

It stands for 36% of the polymorph at 300 K. Its modes are its own, so what follows isn't averaged with other orderings.

The modes are from r²SCAN+rVV10, and the response to a field from r²SCAN, in our DFT code.

A field changes the inverse of ε∞ by r times the field, which is the linear electro-optic effect. In a field too fast for the crystal to change its shape, r has two parts. The electrons' is −4d/n⁴ along a principal axis, from the second-harmonic tensor d that was calculated with the piezoelectricity. In pm/V, with the light's pairs xx, yy, zz, yz, xz and xy as rows and the field along x, y and z as columns, it is:

```
-0.005   0.000  -0.251
 0.318   0.000  -0.361
 0.091   0.000  -0.480
 0.000  -0.367   0.000
-0.253   0.000   0.090
 0.000   0.321   0.000
```

The ions' part comes from modes that both carry a dipole p and have a Raman tensor R. A field E moves the mode by p·E/ω², which changes ε∞ by 4πR/V times that. The dipoles and tensors are those calculated for the infrared and Raman spectra. Each mode gives the following to r₁₁, the largest entry of the whole, and to its own largest entry, in pm/V:

| cm⁻¹ | Symmetry | Size of p (e/√amu) | Size of R (Å²/√amu) | To r₁₁ | Its largest |
| --- | --- | --- | --- | --- | --- |
| 39.5 | A″ | 0.0068 | 0.008 | 0.0000 | 0.0018 |
| 39.7 | A′ | 0.0099 | 0.029 | 0.0011 | 0.0078 |
| 48.3 | A″ | 0.0068 | 0.115 | 0.0000 | 0.0176 |
| 50.2 | A′ | 0.0265 | 0.175 | 0.0155 | 0.0999 |
| 52.3 | A″ | 0.0014 | 0.032 | 0.0000 | 0.0007 |
| 55.7 | A′ | 0.0122 | 0.044 | -0.0080 | 0.0085 |
| 56.3 | A′ | 0.0178 | 0.019 | 0.0005 | 0.0065 |
| 57.5 | A″ | 0.0341 | 0.022 | 0.0000 | 0.0112 |
| 59.1 | A′ | 0.0140 | 0.157 | -0.0170 | 0.0320 |
| 60.2 | A′ | 0.0188 | 0.154 | -0.0223 | 0.0466 |
| 61.5 | A″ | 0.0106 | 0.019 | 0.0000 | 0.0025 |
| 65.7 | A′ | 0.0054 | 0.052 | -0.0032 | 0.0032 |
| 70.5 | A′ | 0.0421 | 0.124 | 0.0084 | 0.0598 |
| 73.7 | A″ | 0.0107 | 0.229 | 0.0000 | 0.0208 |
| 78.3 | A″ | 0.0544 | 0.051 | 0.0000 | 0.0179 |
| 86.7 | A″ | 0.0153 | 0.023 | 0.0000 | 0.0023 |
| 87.9 | A″ | 0.3996 | 0.145 | 0.0000 | 0.3486 |
| 88.4 | A′ | 0.0043 | 0.051 | 0.0013 | 0.0013 |
| 90.2 | A″ | 0.0854 | 0.355 | 0.0000 | 0.1894 |
| 93.7 | A″ | 0.0169 | 0.046 | 0.0000 | 0.0048 |
| 94.7 | A′ | 0.0374 | 0.041 | 0.0004 | 0.0073 |
| 100.1 | A′ | 0.1612 | 0.058 | -0.0552 | 0.0552 |
| 100.2 | A″ | 0.0406 | 0.122 | 0.0000 | 0.0272 |
| 101.5 | A″ | 0.0381 | 0.093 | 0.0000 | 0.0185 |
| 102.1 | A′ | 0.1901 | 0.292 | 0.2322 | 0.3302 |
| 106.1 | A′ | 0.1149 | 0.463 | -0.0060 | 0.3191 |
| 111.6 | A′ | 0.1488 | 0.193 | 0.1071 | 0.1071 |
| 112.8 | A″ | 0.0410 | 0.011 | 0.0000 | 0.0019 |
| 113.7 | A′ | 0.0950 | 0.153 | 0.0645 | 0.0645 |
| 118.5 | A′ | 0.0631 | 1.000 | 0.2481 | 0.2481 |
| 121.4 | A″ | 0.0494 | 0.527 | 0.0000 | 0.0968 |
| 122.8 | A″ | 0.0349 | 0.151 | 0.0000 | 0.0185 |
| 123.5 | A′ | 0.3011 | 0.640 | -0.7065 | 0.7065 |
| 125.5 | A′ | 0.1364 | 0.262 | -0.1279 | 0.1279 |
| 125.5 | A″ | 0.1014 | 0.147 | 0.0000 | 0.0425 |
| 130.1 | A″ | 0.2744 | 0.309 | 0.0000 | 0.2163 |
| 131.2 | A′ | 0.0205 | 0.058 | -0.0002 | 0.0031 |
| 133.4 | A″ | 0.2677 | 0.075 | 0.0000 | 0.0446 |
| 135.9 | A″ | 0.3170 | 0.108 | 0.0000 | 0.0903 |
| 137.3 | A″ | 0.1403 | 0.373 | 0.0000 | 0.1104 |
| 138.7 | A′ | 0.2201 | 0.629 | 0.3493 | 0.3493 |
| 138.9 | A″ | 0.0163 | 0.093 | 0.0000 | 0.0032 |
| 144.5 | A′ | 0.3683 | 0.509 | -0.3049 | 0.4237 |
| 144.8 | A″ | 0.0193 | 0.104 | 0.0000 | 0.0051 |
| 149.0 | A″ | 0.0297 | 0.329 | 0.0000 | 0.0187 |
| 149.8 | A′ | 0.0565 | 0.065 | -0.0051 | 0.0057 |
| 150.0 | A″ | 0.1478 | 0.117 | 0.0000 | 0.0422 |
| 150.2 | A′ | 0.2522 | 0.278 | -0.1534 | 0.1534 |
| 155.4 | A″ | 0.4492 | 0.024 | 0.0000 | 0.0226 |
| 158.2 | A″ | 0.5039 | 0.257 | 0.0000 | 0.2517 |
| 161.9 | A′ | 0.4297 | 0.419 | 0.2429 | 0.3416 |
| 163.3 | A″ | 0.2532 | 0.137 | 0.0000 | 0.0534 |
| 165.4 | A′ | 0.4352 | 0.176 | 0.0878 | 0.0949 |
| 167.2 | A′ | 0.5054 | 0.365 | 0.2437 | 0.2437 |
| 167.5 | A′ | 0.2993 | 0.432 | -0.2210 | 0.2210 |
| 167.8 | A″ | 0.0843 | 0.068 | 0.0000 | 0.0099 |
| 169.5 | A″ | 0.0576 | 0.243 | 0.0000 | 0.0215 |
| 171.5 | A′ | 0.2232 | 0.389 | 0.0166 | 0.2033 |
| 175.2 | A″ | 0.0119 | 0.165 | 0.0000 | 0.0026 |
| 177.0 | A′ | 0.0942 | 0.149 | 0.0159 | 0.0167 |
| 178.1 | A″ | 0.1650 | 0.070 | 0.0000 | 0.0190 |
| 181.4 | A′ | 0.2150 | 0.874 | -0.2519 | 0.2519 |
| 183.7 | A′ | 0.0715 | 0.312 | -0.0440 | 0.0440 |
| 184.2 | A″ | 0.1122 | 0.274 | 0.0000 | 0.0441 |
| 184.8 | A′ | 0.1666 | 0.325 | -0.0321 | 0.0864 |
| 189.4 | A′ | 0.2336 | 0.357 | 0.0756 | 0.1289 |
| 190.0 | A″ | 0.1123 | 0.077 | 0.0000 | 0.0105 |
| 193.3 | A′ | 0.3039 | 0.406 | 0.1553 | 0.1553 |
| 195.1 | A″ | 0.0391 | 0.293 | 0.0000 | 0.0155 |
| 197.1 | A″ | 0.3972 | 0.325 | 0.0000 | 0.1578 |
| 197.7 | A′ | 0.0873 | 0.146 | 0.0196 | 0.0196 |
| 204.1 | A″ | 0.0405 | 0.116 | 0.0000 | 0.0062 |
| 206.1 | A″ | 0.0267 | 0.424 | 0.0000 | 0.0147 |
| 206.1 | A′ | 0.2047 | 0.460 | -0.0063 | 0.1353 |
| 207.0 | A′ | 0.3691 | 0.702 | -0.0644 | 0.3310 |
| 215.9 | A′ | 0.0563 | 0.416 | -0.0235 | 0.0274 |
| 217.1 | A′ | 0.1398 | 1.538 | -0.0730 | 0.2502 |
| 220.7 | A″ | 0.0030 | 0.203 | 0.0000 | 0.0007 |
| 221.5 | A′ | 0.1257 | 0.568 | -0.0802 | 0.0802 |
| 221.9 | A″ | 0.0936 | 0.481 | 0.0000 | 0.0373 |
| 225.7 | A″ | 0.0666 | 0.486 | 0.0000 | 0.0328 |
| 231.0 | A′ | 0.0232 | 0.854 | 0.0150 | 0.0154 |
| 232.5 | A″ | 0.0812 | 1.110 | 0.0000 | 0.0819 |
| 233.3 | A′ | 0.0903 | 1.417 | 0.0763 | 0.1007 |
| 235.2 | A″ | 0.0056 | 1.661 | 0.0000 | 0.0083 |
| 236.8 | A″ | 0.0035 | 1.201 | 0.0000 | 0.0038 |
| 237.4 | A′ | 0.0996 | 1.020 | -0.0071 | 0.0771 |
| 240.4 | A″ | 0.0206 | 0.221 | 0.0000 | 0.0031 |
| 240.7 | A′ | 0.0914 | 0.572 | 0.0004 | 0.0475 |
| 243.4 | A′ | 0.1137 | 1.479 | -0.0352 | 0.1295 |
| 247.1 | A′ | 0.1042 | 0.407 | -0.0030 | 0.0224 |
| 247.6 | A″ | 0.0450 | 0.227 | 0.0000 | 0.0085 |
| 253.9 | A′ | 0.1344 | 0.249 | -0.0198 | 0.0206 |
| 257.5 | A′ | 0.0539 | 0.597 | 0.0013 | 0.0194 |
| 266.7 | A″ | 0.2164 | 0.246 | 0.0000 | 0.0317 |
| 267.8 | A′ | 0.2085 | 0.727 | -0.0154 | 0.0987 |
| 269.8 | A′ | 0.0800 | 0.269 | 0.0014 | 0.0157 |
| 273.8 | A″ | 0.0267 | 0.613 | 0.0000 | 0.0110 |
| 275.8 | A′ | 0.2243 | 0.611 | -0.0172 | 0.0948 |
| 284.3 | A″ | 0.0145 | 0.153 | 0.0000 | 0.0015 |
| 288.5 | A′ | 0.0113 | 0.599 | 0.0014 | 0.0034 |
| 407.6 | A″ | 0.2027 | 0.596 | 0.0000 | 0.0348 |
| 408.2 | A″ | 0.0402 | 0.028 | 0.0000 | 0.0004 |
| 461.2 | A″ | 0.2948 | 0.721 | 0.0000 | 0.0506 |
| 462.6 | A′ | 0.1959 | 0.910 | -0.0389 | 0.0389 |
| 467.6 | A″ | 1.1503 | 0.107 | 0.0000 | 0.0260 |
| 468.8 | A′ | 1.0996 | 0.932 | -0.2731 | 0.2731 |
| 497.1 | A′ | 0.1429 | 0.962 | -0.0212 | 0.0315 |
| 507.6 | A′ | 0.3356 | 0.487 | 0.0195 | 0.0309 |
| 565.7 | A′ | 0.2435 | 6.913 | -0.1808 | 0.2393 |
| 572.3 | A′ | 0.0485 | 3.316 | -0.0182 | 0.0267 |
| 573.1 | A″ | 0.4938 | 0.391 | 0.0000 | 0.0322 |
| 574.1 | A′ | 0.0784 | 6.314 | 0.0558 | 0.0837 |
| 578.0 | A′ | 0.0205 | 1.598 | 0.0020 | 0.0045 |
| 579.0 | A″ | 0.0140 | 0.204 | 0.0000 | 0.0005 |
| 587.4 | A′ | 0.0497 | 3.972 | -0.0305 | 0.0305 |
| 589.2 | A′ | 0.2573 | 2.655 | 0.0915 | 0.0980 |
| 590.4 | A′ | 0.3647 | 0.959 | 0.0137 | 0.0687 |
| 591.7 | A″ | 0.5017 | 0.566 | 0.0000 | 0.0444 |
| 593.3 | A′ | 0.0945 | 6.678 | -0.0163 | 0.0872 |
| 594.4 | A″ | 0.2591 | 0.086 | 0.0000 | 0.0034 |
| 594.8 | A′ | 0.4190 | 0.246 | 0.0137 | 0.0137 |
| 596.1 | A″ | 0.0363 | 0.157 | 0.0000 | 0.0009 |
| 599.6 | A′ | 0.4317 | 1.036 | 0.0718 | 0.0718 |
| 600.8 | A″ | 0.0293 | 0.164 | 0.0000 | 0.0007 |
| 603.3 | A″ | 0.0349 | 1.715 | 0.0000 | 0.0090 |
| 605.9 | A′ | 0.6561 | 1.176 | 0.0409 | 0.0881 |
| 606.6 | A″ | 0.0800 | 0.967 | 0.0000 | 0.0115 |
| 611.8 | A′ | 0.5572 | 0.329 | -0.0081 | 0.0198 |
| 613.4 | A′ | 0.3975 | 0.988 | -0.0167 | 0.0534 |
| 617.0 | A″ | 0.0393 | 0.308 | 0.0000 | 0.0017 |
| 620.7 | A″ | 0.1320 | 1.318 | 0.0000 | 0.0204 |
| 626.2 | A′ | 0.0999 | 0.292 | -0.0008 | 0.0036 |
| 634.8 | A′ | 0.3604 | 1.040 | 0.0158 | 0.0475 |
| 654.6 | A′ | 0.5857 | 0.476 | 0.0000 | 0.0432 |
| 673.0 | A′ | 0.3547 | 0.957 | -0.0272 | 0.0307 |
| 676.1 | A′ | 0.2813 | 2.421 | -0.0691 | 0.0691 |
| 676.6 | A″ | 0.4031 | 0.307 | 0.0000 | 0.0141 |
| 704.2 | A′ | 0.3503 | 0.413 | -0.0040 | 0.0179 |
| 704.9 | A″ | 0.4774 | 1.108 | 0.0000 | 0.0527 |
| 744.2 | A′ | 0.2219 | 2.115 | -0.0406 | 0.0406 |

Together with the electrons' part, the tensor at zero strain is:

```
-0.748   0.000   0.241
-0.497   0.000   0.258
-0.575   0.000  -0.059
 0.000  -0.401   0.000
-0.350   0.000   0.118
 0.000   0.206   0.000
```

So r₁₁ is -0.005 from the electrons plus -0.743 from the ions, or -0.748 pm/V. The estimate for d gives an error of 0.017, an error of 0.34 Å² in each atom's Raman slopes 0.274, the tests of the frequencies 0.005 and the error of ε∞ 0.006, which is 0.275 in quadrature. A slow field also strains the crystal, which adds a part that isn't included. The light's frequency is taken as zero.

The error bars are numerical, and rounded up. They leave out the functional's own error, which is usually the larger, and all effects of temperature.

## Ordering F1-1 (P1)

It stands for 28% of the polymorph at 300 K. Its modes are its own, so what follows isn't averaged with other orderings.

The modes are from r²SCAN+rVV10, and the response to a field from r²SCAN, in our DFT code.

A field changes the inverse of ε∞ by r times the field, which is the linear electro-optic effect. In a field too fast for the crystal to change its shape, r has two parts. The electrons' is −4d/n⁴ along a principal axis, from the second-harmonic tensor d that was calculated with the piezoelectricity. In pm/V, with the light's pairs xx, yy, zz, yz, xz and xy as rows and the field along x, y and z as columns, it is:

```
 0.087   0.081   0.066
 0.059  -0.494   0.124
-0.092  -0.033   0.224
-0.036   0.126  -0.033
 0.067  -0.036  -0.090
 0.081   0.058  -0.035
```

The ions' part comes from modes that both carry a dipole p and have a Raman tensor R. A field E moves the mode by p·E/ω², which changes ε∞ by 4πR/V times that. The dipoles and tensors are those calculated for the infrared and Raman spectra. Each mode gives the following to r₁₂, the largest entry of the whole, and to its own largest entry, in pm/V:

| cm⁻¹ | Symmetry | Size of p (e/√amu) | Size of R (Å²/√amu) | To r₁₂ | Its largest |
| --- | --- | --- | --- | --- | --- |
| 39.1 | A | 0.0178 | 0.031 | -0.0079 | 0.0139 |
| 39.6 | A | 0.0061 | 0.037 | 0.0034 | 0.0041 |
| 48.8 | A | 0.0079 | 0.100 | -0.0001 | 0.0150 |
| 49.7 | A | 0.0157 | 0.185 | 0.0056 | 0.0665 |
| 52.2 | A | 0.0168 | 0.046 | -0.0131 | 0.0131 |
| 55.0 | A | 0.0157 | 0.088 | -0.0015 | 0.0172 |
| 57.2 | A | 0.0300 | 0.116 | 0.0025 | 0.0447 |
| 57.4 | A | 0.0485 | 0.106 | -0.0210 | 0.0640 |
| 59.5 | A | 0.0497 | 0.126 | 0.0024 | 0.0779 |
| 60.7 | A | 0.0265 | 0.096 | -0.0143 | 0.0230 |
| 62.5 | A | 0.0171 | 0.061 | 0.0021 | 0.0101 |
| 63.2 | A | 0.0317 | 0.068 | 0.0001 | 0.0159 |
| 70.5 | A | 0.0343 | 0.120 | -0.0419 | 0.0419 |
| 75.2 | A | 0.0253 | 0.224 | 0.0231 | 0.0272 |
| 79.8 | A | 0.0211 | 0.055 | 0.0064 | 0.0095 |
| 84.6 | A | 0.0958 | 0.058 | 0.0123 | 0.0218 |
| 88.5 | A | 0.2765 | 0.138 | 0.0738 | 0.1566 |
| 88.7 | A | 0.2594 | 0.093 | 0.0167 | 0.0972 |
| 90.8 | A | 0.0564 | 0.192 | -0.0008 | 0.0532 |
| 94.6 | A | 0.0614 | 0.174 | 0.0315 | 0.0456 |
| 95.9 | A | 0.0416 | 0.093 | 0.0226 | 0.0226 |
| 100.0 | A | 0.1016 | 0.099 | 0.0453 | 0.0453 |
| 100.6 | A | 0.1088 | 0.154 | -0.0560 | 0.0818 |
| 102.4 | A | 0.2041 | 0.059 | -0.0214 | 0.0283 |
| 103.5 | A | 0.0697 | 0.140 | -0.0404 | 0.0404 |
| 104.8 | A | 0.0715 | 0.423 | 0.0987 | 0.0987 |
| 112.2 | A | 0.0194 | 0.225 | 0.0018 | 0.0223 |
| 113.0 | A | 0.1072 | 0.647 | -0.2350 | 0.2350 |
| 114.9 | A | 0.0530 | 0.273 | 0.0220 | 0.0453 |
| 119.5 | A | 0.0407 | 0.955 | -0.0147 | 0.1361 |
| 120.6 | A | 0.1088 | 0.511 | 0.0159 | 0.2597 |
| 122.7 | A | 0.1190 | 0.388 | -0.0252 | 0.1868 |
| 123.1 | A | 0.3190 | 0.392 | 0.3515 | 0.3574 |
| 124.9 | A | 0.0801 | 0.284 | 0.0227 | 0.0634 |
| 126.2 | A | 0.0782 | 0.162 | 0.0217 | 0.0313 |
| 130.5 | A | 0.3164 | 0.182 | -0.0083 | 0.2248 |
| 132.1 | A | 0.2363 | 0.114 | -0.0320 | 0.0756 |
| 134.4 | A | 0.1103 | 0.267 | -0.0981 | 0.0981 |
| 134.9 | A | 0.2611 | 0.153 | -0.0729 | 0.0729 |
| 137.3 | A | 0.1312 | 0.336 | 0.1139 | 0.1139 |
| 139.6 | A | 0.2024 | 0.600 | -0.2102 | 0.2227 |
| 141.4 | A | 0.0507 | 0.338 | -0.0145 | 0.0361 |
| 142.9 | A | 0.2913 | 0.269 | 0.1600 | 0.1878 |
| 145.1 | A | 0.0949 | 0.224 | 0.0076 | 0.0321 |
| 145.7 | A | 0.0748 | 0.194 | -0.0219 | 0.0261 |
| 148.7 | A | 0.0453 | 0.205 | -0.0027 | 0.0124 |
| 149.6 | A | 0.0824 | 0.256 | -0.0298 | 0.0298 |
| 153.1 | A | 0.5594 | 0.289 | 0.1654 | 0.2189 |
| 153.8 | A | 0.2292 | 0.146 | 0.0119 | 0.0405 |
| 157.1 | A | 0.5519 | 0.189 | -0.0710 | 0.1939 |
| 161.3 | A | 0.5087 | 0.391 | 0.0744 | 0.2243 |
| 163.8 | A | 0.1795 | 0.200 | 0.0032 | 0.0516 |
| 165.9 | A | 0.1043 | 0.205 | 0.0119 | 0.0334 |
| 167.8 | A | 0.2782 | 0.298 | 0.0771 | 0.1280 |
| 168.7 | A | 0.1666 | 0.284 | -0.0160 | 0.0442 |
| 169.2 | A | 0.3545 | 0.207 | -0.0126 | 0.0815 |
| 173.9 | A | 0.3561 | 0.261 | -0.0266 | 0.1048 |
| 175.2 | A | 0.3359 | 0.071 | -0.0219 | 0.0219 |
| 176.6 | A | 0.1771 | 0.311 | -0.0272 | 0.0659 |
| 178.3 | A | 0.0865 | 0.223 | -0.0321 | 0.0321 |
| 179.0 | A | 0.1279 | 0.222 | 0.0079 | 0.0358 |
| 181.0 | A | 0.1369 | 0.347 | 0.0126 | 0.0550 |
| 183.7 | A | 0.0433 | 0.318 | 0.0236 | 0.0236 |
| 185.6 | A | 0.1822 | 0.356 | 0.0030 | 0.0594 |
| 187.7 | A | 0.1345 | 0.512 | 0.0079 | 0.0676 |
| 189.6 | A | 0.2415 | 0.507 | 0.0242 | 0.1202 |
| 191.6 | A | 0.2161 | 0.403 | 0.0178 | 0.0761 |
| 194.6 | A | 0.2675 | 0.585 | -0.0542 | 0.1232 |
| 195.3 | A | 0.2761 | 0.775 | 0.1075 | 0.2442 |
| 196.4 | A | 0.0665 | 0.365 | 0.0010 | 0.0252 |
| 198.7 | A | 0.2508 | 0.147 | -0.0002 | 0.0309 |
| 204.7 | A | 0.0964 | 1.028 | 0.0047 | 0.0996 |
| 205.5 | A | 0.2647 | 0.400 | -0.0338 | 0.0617 |
| 206.6 | A | 0.2452 | 0.528 | -0.0113 | 0.1229 |
| 208.2 | A | 0.1650 | 0.747 | 0.0054 | 0.0943 |
| 209.8 | A | 0.0708 | 0.325 | 0.0026 | 0.0251 |
| 212.2 | A | 0.1659 | 0.388 | 0.0037 | 0.0537 |
| 220.1 | A | 0.0911 | 0.518 | 0.0085 | 0.0315 |
| 222.2 | A | 0.0885 | 0.903 | -0.0012 | 0.0557 |
| 225.7 | A | 0.1109 | 1.091 | -0.0258 | 0.0894 |
| 228.4 | A | 0.0981 | 0.639 | 0.0002 | 0.0415 |
| 229.6 | A | 0.0903 | 0.782 | 0.0046 | 0.0511 |
| 231.7 | A | 0.0455 | 1.494 | -0.0007 | 0.0467 |
| 234.4 | A | 0.0397 | 1.022 | -0.0037 | 0.0179 |
| 235.5 | A | 0.0384 | 0.930 | -0.0094 | 0.0218 |
| 237.3 | A | 0.0346 | 0.778 | -0.0038 | 0.0196 |
| 238.3 | A | 0.0730 | 1.380 | 0.0022 | 0.0687 |
| 240.0 | A | 0.0918 | 0.512 | 0.0124 | 0.0280 |
| 242.3 | A | 0.0989 | 0.466 | 0.0083 | 0.0250 |
| 244.7 | A | 0.0855 | 0.716 | -0.0027 | 0.0306 |
| 246.4 | A | 0.0511 | 0.905 | -0.0040 | 0.0225 |
| 247.1 | A | 0.0486 | 0.921 | -0.0005 | 0.0304 |
| 250.2 | A | 0.0742 | 0.313 | 0.0033 | 0.0189 |
| 254.5 | A | 0.1114 | 1.007 | -0.0055 | 0.0664 |
| 260.6 | A | 0.1446 | 0.402 | -0.0015 | 0.0292 |
| 270.5 | A | 0.1945 | 0.200 | 0.0113 | 0.0228 |
| 274.9 | A | 0.1633 | 0.640 | 0.0111 | 0.0476 |
| 277.5 | A | 0.1193 | 0.773 | -0.0108 | 0.0448 |
| 280.8 | A | 0.2019 | 0.685 | -0.0100 | 0.0637 |
| 285.6 | A | 0.0528 | 0.329 | 0.0010 | 0.0057 |
| 297.7 | A | 0.1032 | 0.063 | 0.0001 | 0.0027 |
| 396.5 | A | 0.0255 | 0.257 | -0.0016 | 0.0018 |
| 418.9 | A | 0.2127 | 0.686 | 0.0002 | 0.0498 |
| 455.4 | A | 0.6798 | 0.207 | -0.0263 | 0.0263 |
| 456.2 | A | 0.7334 | 0.149 | 0.0155 | 0.0192 |
| 473.5 | A | 0.8579 | 0.806 | 0.0501 | 0.1926 |
| 476.2 | A | 0.9297 | 0.876 | 0.1161 | 0.1982 |
| 488.9 | A | 0.1071 | 0.476 | 0.0008 | 0.0100 |
| 516.7 | A | 0.3584 | 0.940 | -0.0158 | 0.0547 |
| 565.0 | A | 0.1806 | 7.298 | 0.1134 | 0.1559 |
| 570.1 | A | 0.3018 | 2.297 | -0.0679 | 0.0837 |
| 572.9 | A | 0.3930 | 3.738 | 0.1003 | 0.2124 |
| 573.4 | A | 0.1293 | 5.402 | -0.0405 | 0.0955 |
| 574.6 | A | 0.0730 | 0.852 | 0.0000 | 0.0118 |
| 578.2 | A | 0.0418 | 1.574 | 0.0026 | 0.0103 |
| 587.6 | A | 0.1555 | 2.577 | 0.0461 | 0.0518 |
| 588.2 | A | 0.2167 | 0.758 | 0.0210 | 0.0210 |
| 589.2 | A | 0.1497 | 3.063 | -0.0510 | 0.0574 |
| 591.3 | A | 0.4971 | 0.865 | 0.0026 | 0.0712 |
| 592.2 | A | 0.3243 | 5.873 | -0.2707 | 0.2707 |
| 592.7 | A | 0.2083 | 1.079 | 0.0032 | 0.0349 |
| 593.9 | A | 0.1902 | 0.831 | -0.0042 | 0.0263 |
| 596.4 | A | 0.5074 | 2.505 | 0.1528 | 0.1528 |
| 597.9 | A | 0.0880 | 1.872 | -0.0102 | 0.0203 |
| 601.6 | A | 0.2347 | 1.084 | 0.0214 | 0.0327 |
| 603.7 | A | 0.2344 | 1.694 | 0.0298 | 0.0607 |
| 605.1 | A | 0.6222 | 0.645 | -0.0138 | 0.0592 |
| 606.4 | A | 0.2505 | 1.442 | -0.0203 | 0.0466 |
| 611.6 | A | 0.6423 | 0.332 | -0.0042 | 0.0222 |
| 612.3 | A | 0.0743 | 1.258 | -0.0033 | 0.0113 |
| 614.1 | A | 0.2116 | 0.949 | -0.0001 | 0.0289 |
| 616.6 | A | 0.2697 | 0.937 | 0.0166 | 0.0216 |
| 623.0 | A | 0.1775 | 0.699 | 0.0006 | 0.0171 |
| 635.8 | A | 0.2298 | 0.890 | -0.0111 | 0.0237 |
| 666.8 | A | 0.5163 | 0.738 | 0.0039 | 0.0504 |
| 674.4 | A | 0.2820 | 2.227 | 0.0554 | 0.0580 |
| 675.6 | A | 0.4964 | 1.093 | -0.0240 | 0.0534 |
| 685.0 | A | 0.2329 | 0.670 | 0.0080 | 0.0091 |
| 702.6 | A | 0.4954 | 0.395 | -0.0073 | 0.0202 |
| 713.9 | A | 0.4482 | 1.098 | -0.0208 | 0.0355 |
| 751.2 | A | 0.1928 | 2.105 | 0.0164 | 0.0298 |

Together with the electrons' part, the tensor at zero strain is:

```
-0.438   0.586  -0.145
-0.247   0.359  -0.187
-0.307   0.545  -0.014
-0.098   0.160   0.009
 0.073  -0.052  -0.165
-0.029   0.033   0.017
```

So r₁₂ is 0.081 from the electrons plus 0.505 from the ions, or 0.586 pm/V. The estimate for d gives an error under 0.001, an error of 0.0515 Å² in each atom's Raman slopes 0.046, the tests of the frequencies 0.002 and the error of ε∞ 0.000, which is 0.046 in quadrature. A slow field also strains the crystal, which adds a part that isn't included. The light's frequency is taken as zero.

The error bars are numerical, and rounded up. They leave out the functional's own error, which is usually the larger, and all effects of temperature.

## Ordering F1-6 (P1)

It stands for 22% of the polymorph at 300 K. Its modes are its own, so what follows isn't averaged with other orderings.

The modes are from r²SCAN+rVV10, and the response to a field from r²SCAN, in our DFT code.

A field changes the inverse of ε∞ by r times the field, which is the linear electro-optic effect. In a field too fast for the crystal to change its shape, r has two parts. The electrons' is −4d/n⁴ along a principal axis, from the second-harmonic tensor d that was calculated with the piezoelectricity. In pm/V, with the light's pairs xx, yy, zz, yz, xz and xy as rows and the field along x, y and z as columns, it is:

```
 0.458   0.165  -0.181
 0.026  -0.292  -0.032
-0.003   0.133  -0.304
 0.003  -0.033   0.131
-0.184   0.003  -0.003
 0.166   0.025   0.003
```

The ions' part comes from modes that both carry a dipole p and have a Raman tensor R. A field E moves the mode by p·E/ω², which changes ε∞ by 4πR/V times that. The dipoles and tensors are those calculated for the infrared and Raman spectra. Each mode gives the following to r₂₁, the largest entry of the whole, and to its own largest entry, in pm/V:

| cm⁻¹ | Symmetry | Size of p (e/√amu) | Size of R (Å²/√amu) | To r₂₁ | Its largest |
| --- | --- | --- | --- | --- | --- |
| 39.1 | A | 0.0053 | 0.027 | -0.0026 | 0.0042 |
| 39.6 | A | 0.0190 | 0.039 | 0.0008 | 0.0147 |
| 48.7 | A | 0.0048 | 0.103 | -0.0002 | 0.0090 |
| 50.3 | A | 0.0332 | 0.186 | 0.0034 | 0.1220 |
| 52.1 | A | 0.0217 | 0.060 | 0.0169 | 0.0193 |
| 55.0 | A | 0.0446 | 0.085 | 0.0253 | 0.0460 |
| 56.4 | A | 0.0266 | 0.080 | 0.0265 | 0.0265 |
| 58.3 | A | 0.0314 | 0.028 | -0.0030 | 0.0072 |
| 59.3 | A | 0.0237 | 0.180 | -0.0068 | 0.0435 |
| 60.2 | A | 0.0176 | 0.104 | -0.0019 | 0.0215 |
| 62.0 | A | 0.0124 | 0.036 | -0.0003 | 0.0047 |
| 65.7 | A | 0.0288 | 0.055 | -0.0016 | 0.0155 |
| 69.2 | A | 0.0377 | 0.124 | 0.0069 | 0.0415 |
| 74.6 | A | 0.0231 | 0.225 | 0.0057 | 0.0369 |
| 79.6 | A | 0.0355 | 0.059 | 0.0000 | 0.0163 |
| 84.2 | A | 0.0888 | 0.033 | 0.0083 | 0.0107 |
| 88.3 | A | 0.3527 | 0.101 | -0.1411 | 0.1575 |
| 89.6 | A | 0.1119 | 0.117 | 0.0508 | 0.0739 |
| 90.7 | A | 0.0827 | 0.222 | -0.0536 | 0.0683 |
| 94.8 | A | 0.0783 | 0.178 | -0.0293 | 0.0641 |
| 95.5 | A | 0.0905 | 0.086 | -0.0165 | 0.0259 |
| 99.9 | A | 0.1088 | 0.114 | -0.0303 | 0.0378 |
| 100.2 | A | 0.0958 | 0.168 | 0.0046 | 0.0836 |
| 102.3 | A | 0.1938 | 0.073 | -0.0014 | 0.0420 |
| 103.7 | A | 0.1223 | 0.140 | 0.0546 | 0.0745 |
| 104.8 | A | 0.0545 | 0.403 | -0.0010 | 0.0994 |
| 112.2 | A | 0.0458 | 0.304 | 0.0097 | 0.0623 |
| 112.9 | A | 0.0764 | 0.269 | 0.0537 | 0.0669 |
| 115.0 | A | 0.0550 | 0.251 | -0.0042 | 0.0630 |
| 118.7 | A | 0.0171 | 1.154 | 0.0537 | 0.0546 |
| 121.3 | A | 0.0147 | 0.489 | 0.0105 | 0.0240 |
| 122.5 | A | 0.3243 | 0.414 | -0.2774 | 0.4472 |
| 123.4 | A | 0.0563 | 0.135 | -0.0172 | 0.0172 |
| 125.4 | A | 0.0332 | 0.178 | 0.0007 | 0.0203 |
| 126.2 | A | 0.0564 | 0.269 | 0.0106 | 0.0621 |
| 129.2 | A | 0.3038 | 0.198 | 0.0401 | 0.1225 |
| 131.5 | A | 0.2110 | 0.169 | 0.0662 | 0.0826 |
| 133.2 | A | 0.1588 | 0.069 | -0.0099 | 0.0224 |
| 137.1 | A | 0.2608 | 0.215 | -0.0172 | 0.1157 |
| 137.8 | A | 0.1518 | 0.376 | -0.1433 | 0.1433 |
| 138.8 | A | 0.1678 | 0.612 | -0.0454 | 0.2966 |
| 140.3 | A | 0.2768 | 0.090 | 0.0535 | 0.0535 |
| 142.1 | A | 0.2007 | 0.324 | 0.0029 | 0.1245 |
| 144.7 | A | 0.2020 | 0.265 | -0.0211 | 0.0810 |
| 146.1 | A | 0.1573 | 0.277 | 0.0512 | 0.0595 |
| 149.5 | A | 0.0631 | 0.180 | 0.0042 | 0.0226 |
| 151.1 | A | 0.2512 | 0.232 | -0.0241 | 0.0974 |
| 153.1 | A | 0.3445 | 0.211 | 0.0278 | 0.0863 |
| 154.5 | A | 0.0809 | 0.316 | 0.0172 | 0.0308 |
| 157.5 | A | 0.6022 | 0.141 | -0.0984 | 0.1299 |
| 159.7 | A | 0.6569 | 0.310 | -0.1555 | 0.3981 |
| 163.0 | A | 0.2094 | 0.290 | -0.0320 | 0.0860 |
| 166.3 | A | 0.1488 | 0.222 | -0.0142 | 0.0510 |
| 168.4 | A | 0.1723 | 0.242 | -0.0004 | 0.0661 |
| 168.9 | A | 0.2541 | 0.232 | -0.0030 | 0.0672 |
| 171.3 | A | 0.1008 | 0.269 | 0.0003 | 0.0313 |
| 173.1 | A | 0.3404 | 0.229 | 0.1321 | 0.1321 |
| 174.5 | A | 0.1752 | 0.176 | 0.0377 | 0.0377 |
| 176.3 | A | 0.2467 | 0.290 | -0.0612 | 0.0744 |
| 178.8 | A | 0.1900 | 0.184 | 0.0092 | 0.0613 |
| 179.3 | A | 0.1493 | 0.189 | 0.0063 | 0.0327 |
| 182.7 | A | 0.3122 | 0.277 | -0.0152 | 0.0809 |
| 183.0 | A | 0.1310 | 0.523 | -0.0005 | 0.0823 |
| 185.5 | A | 0.1436 | 0.372 | 0.0046 | 0.0707 |
| 186.6 | A | 0.1657 | 0.680 | 0.0208 | 0.1314 |
| 188.1 | A | 0.2272 | 0.426 | 0.0064 | 0.1274 |
| 190.3 | A | 0.1981 | 0.439 | -0.0164 | 0.0754 |
| 192.5 | A | 0.0851 | 0.322 | 0.0025 | 0.0226 |
| 194.8 | A | 0.0772 | 0.182 | 0.0004 | 0.0109 |
| 196.7 | A | 0.2914 | 0.677 | 0.0792 | 0.2202 |
| 199.9 | A | 0.3006 | 0.472 | -0.0361 | 0.1353 |
| 202.4 | A | 0.1317 | 0.426 | 0.0002 | 0.0466 |
| 204.5 | A | 0.3079 | 0.516 | -0.0030 | 0.1260 |
| 205.1 | A | 0.0982 | 0.166 | 0.0005 | 0.0180 |
| 206.8 | A | 0.2740 | 0.898 | -0.0221 | 0.2785 |
| 210.3 | A | 0.1333 | 0.695 | 0.0006 | 0.0689 |
| 211.5 | A | 0.0898 | 0.636 | 0.0046 | 0.0627 |
| 219.1 | A | 0.0904 | 1.016 | 0.0027 | 0.0652 |
| 220.1 | A | 0.0379 | 0.394 | 0.0030 | 0.0093 |
| 221.3 | A | 0.1000 | 0.768 | -0.0680 | 0.0680 |
| 229.4 | A | 0.0635 | 0.344 | -0.0209 | 0.0209 |
| 230.7 | A | 0.0873 | 0.678 | 0.0283 | 0.0360 |
| 232.2 | A | 0.0402 | 1.353 | 0.0218 | 0.0281 |
| 233.6 | A | 0.0345 | 0.926 | -0.0086 | 0.0182 |
| 235.1 | A | 0.0758 | 1.180 | -0.0287 | 0.0461 |
| 236.4 | A | 0.0412 | 1.636 | 0.0216 | 0.0401 |
| 238.1 | A | 0.0536 | 0.902 | 0.0040 | 0.0274 |
| 240.6 | A | 0.0564 | 0.990 | 0.0104 | 0.0357 |
| 244.9 | A | 0.0213 | 0.591 | -0.0024 | 0.0074 |
| 246.1 | A | 0.1349 | 1.021 | 0.0087 | 0.0634 |
| 248.4 | A | 0.0369 | 0.980 | -0.0032 | 0.0243 |
| 249.8 | A | 0.0636 | 0.708 | 0.0122 | 0.0165 |
| 253.7 | A | 0.1328 | 0.346 | -0.0119 | 0.0197 |
| 259.2 | A | 0.0560 | 0.322 | 0.0035 | 0.0089 |
| 264.3 | A | 0.2080 | 0.399 | -0.0105 | 0.0317 |
| 267.8 | A | 0.2230 | 0.571 | -0.0313 | 0.0657 |
| 273.2 | A | 0.1353 | 0.542 | 0.0122 | 0.0371 |
| 274.9 | A | 0.1042 | 0.519 | 0.0159 | 0.0218 |
| 277.9 | A | 0.1829 | 0.877 | -0.0157 | 0.0742 |
| 285.3 | A | 0.0403 | 0.179 | 0.0002 | 0.0032 |
| 287.1 | A | 0.0351 | 0.362 | -0.0046 | 0.0062 |
| 406.8 | A | 0.1775 | 0.651 | 0.0253 | 0.0253 |
| 408.9 | A | 0.1001 | 0.115 | -0.0015 | 0.0027 |
| 460.8 | A | 0.1827 | 0.848 | -0.0141 | 0.0415 |
| 463.4 | A | 0.2534 | 0.352 | 0.0035 | 0.0232 |
| 467.4 | A | 1.1250 | 0.624 | -0.1798 | 0.1798 |
| 468.1 | A | 1.1173 | 0.462 | -0.0029 | 0.1179 |
| 497.5 | A | 0.2754 | 1.262 | -0.0650 | 0.0656 |
| 507.2 | A | 0.2886 | 0.672 | 0.0136 | 0.0309 |
| 565.8 | A | 0.2262 | 7.197 | -0.1377 | 0.1839 |
| 570.6 | A | 0.2750 | 0.868 | 0.0095 | 0.0322 |
| 572.9 | A | 0.3176 | 5.403 | -0.1369 | 0.2170 |
| 574.2 | A | 0.2733 | 3.550 | 0.1169 | 0.1439 |
| 575.8 | A | 0.1209 | 3.670 | 0.0316 | 0.0525 |
| 578.4 | A | 0.1022 | 1.043 | -0.0115 | 0.0157 |
| 588.1 | A | 0.2723 | 0.456 | 0.0049 | 0.0198 |
| 588.9 | A | 0.2502 | 0.958 | -0.0094 | 0.0295 |
| 590.2 | A | 0.3237 | 2.528 | 0.0931 | 0.1187 |
| 591.9 | A | 0.2454 | 1.624 | 0.0134 | 0.0663 |
| 593.1 | A | 0.2926 | 2.057 | -0.0469 | 0.1112 |
| 593.4 | A | 0.2924 | 4.066 | 0.1118 | 0.1169 |
| 593.6 | A | 0.1301 | 5.267 | -0.0606 | 0.0652 |
| 597.7 | A | 0.2925 | 0.865 | -0.0039 | 0.0437 |
| 600.2 | A | 0.4390 | 0.863 | -0.0456 | 0.0456 |
| 601.6 | A | 0.2796 | 2.310 | 0.0531 | 0.0622 |
| 603.8 | A | 0.2838 | 1.033 | -0.0390 | 0.0390 |
| 605.9 | A | 0.6979 | 1.173 | 0.0214 | 0.1388 |
| 608.4 | A | 0.1061 | 1.161 | 0.0086 | 0.0139 |
| 612.5 | A | 0.3346 | 0.539 | 0.0009 | 0.0308 |
| 612.9 | A | 0.1223 | 1.330 | 0.0045 | 0.0198 |
| 613.6 | A | 0.4491 | 0.705 | -0.0113 | 0.0553 |
| 619.0 | A | 0.1735 | 1.099 | -0.0130 | 0.0130 |
| 623.0 | A | 0.1851 | 0.639 | 0.0008 | 0.0130 |
| 635.1 | A | 0.2895 | 0.869 | 0.0062 | 0.0280 |
| 661.8 | A | 0.6086 | 0.563 | 0.0061 | 0.0344 |
| 670.8 | A | 0.4505 | 1.848 | 0.0434 | 0.0776 |
| 675.9 | A | 0.4223 | 1.797 | -0.0637 | 0.0968 |
| 681.8 | A | 0.1843 | 0.672 | -0.0007 | 0.0163 |
| 702.3 | A | 0.3759 | 0.530 | -0.0012 | 0.0216 |
| 706.5 | A | 0.4268 | 0.985 | 0.0237 | 0.0316 |
| 744.3 | A | 0.2069 | 2.039 | -0.0299 | 0.0311 |

Together with the electrons' part, the tensor at zero strain is:

```
-0.308   0.151   0.124
-0.714   0.075   0.122
-0.497   0.123  -0.091
-0.005  -0.051   0.207
-0.267   0.043  -0.067
 0.091  -0.060   0.004
```

So r₂₁ is 0.026 from the electrons plus -0.740 from the ions, or -0.714 pm/V. The estimate for d gives an error of 0.016, an error of 0.342 Å² in each atom's Raman slopes 0.353, the tests of the frequencies 0.001 and the error of ε∞ 0.006, which is 0.354 in quadrature. A slow field also strains the crystal, which adds a part that isn't included. The light's frequency is taken as zero.

The error bars are numerical, and rounded up. They leave out the functional's own error, which is usually the larger, and all effects of temperature.
